# Phonons of Au in DFT: Cs5K5Rb6Tl5Au6Cl18F9

Calculated with VASP (r²SCAN+rVV10) and phonopy.

## The displacements

| Run | Atom | Displacement (Å) | Energy above the undisplaced cell (meV) | Restoring force over displacement (eV/Å²) | Electronic steps |
| --- | --- | --- | --- | --- | --- |
| 1 | Au 1 | −0.0047 −0.0189 −0.0047 | 1.23 | 6.080 | 9 |
| 2 | Au 1 | 0.0047 0.0189 0.0047 | 1.23 | 6.103 | 9 |

## The run that the report quotes

```
DAV:   3    -0.133454559903E+04   -0.18280E-01   -0.39256E-01 22796   0.296E+00    0.123E+00
DAV:   4    -0.133452301640E+04    0.22583E-01   -0.93340E-02 22792   0.198E+00    0.185E-01
DAV:   5    -0.133452383312E+04   -0.81672E-03   -0.37565E-03 22934   0.471E-01    0.103E-01
DAV:   6    -0.133452396319E+04   -0.13007E-03   -0.23660E-04 24232   0.104E-01    0.297E-02
DAV:   7    -0.133452399073E+04   -0.27541E-04   -0.19019E-05 19968   0.285E-02    0.104E-02
DAV:   8    -0.133452399487E+04   -0.41362E-05   -0.12908E-06  8888   0.113E-02    0.751E-03
DAV:   9    -0.133452399512E+04   -0.25694E-06   -0.10597E-06  8120   0.749E-03
   1 F= -.13345240E+04 E0= -.13345023E+04  d E =-.434809E-01
```

```
  FREE ENERGIE OF THE ION-ELECTRON SYSTEM (eV)
  ---------------------------------------------------
  free  energy   TOTEN  =     -1334.52399512 eV

  energy  without entropy=    -1334.48051421  energy(sigma->0) =    -1334.50225467
 POSITION                                       TOTAL-FORCE (eV/Angst)
 -----------------------------------------------------------------------------------
     -6.14942      0.01886      0.00471        -0.027092     -0.115928     -0.027092
     -6.15414      2.05138      2.05138        -0.001949      0.023516      0.027302
     -2.05138    -10.25690      2.05138         0.000036     -0.000800     -0.001634
     -2.05138     -8.20552      4.10276        -0.000064      0.001438     -0.000064
     -2.05138      0.00000      0.00000         0.000388     -0.000865     -0.000008
     -4.10276      0.00000      2.05138         0.009497     -0.007897      0.009497
     -6.15414     -6.15414      2.05138        -0.000031     -0.001205      0.000853
     -6.15414     -4.10276      4.10276        -0.000959      0.011930     -0.017645
     -6.15414      4.10276      0.00000         0.000216      0.005241      0.000216
     -2.05138     -8.20552     -0.00000         0.024798      0.021928     -0.001488
     -4.10276     -8.20552      2.05138        -0.000702      0.000504     -0.000702
     -4.10276     -6.15414      4.10276        -0.000455     -0.006734     -0.000649
     -4.10276      2.05138      0.00000         0.027302      0.023516     -0.001949
     -6.15414     -4.10276     -0.00000         0.000086      0.005245      0.000086
     -6.15414     -2.05138      2.05138        -0.000681      0.011644     -0.016443
     -4.10276     -6.15414     -0.00000         0.000853     -0.001205     -0.000031
     -4.10276     -4.10276      2.05138        -0.000163      0.000977     -0.000163
     -4.10276     -2.05138      4.10276         0.000507     -0.000864     -0.001996
     -2.05138     -6.15414      2.05138        -0.000649     -0.006734     -0.000455
     -2.05138     -4.10276      4.10276        -0.000848      0.000618     -0.000848
     -4.10276    -10.25690      4.10276        -0.001634     -0.000800      0.000036
     -6.15414      0.00000      4.10276        -0.000008     -0.000865      0.000388
     -2.05138    -12.30827      4.10276         0.009123     -0.007299      0.009123
     -2.05138     -4.10276     -0.00000        -0.017645      0.011930     -0.000959
     -6.15414     -8.20552      4.10276        -0.001488      0.021928      0.024798
     -4.10276     -2.05138     -0.00000        -0.016443      0.011644     -0.000681
     -2.05138     -2.05138      2.05138        -0.001996     -0.000864      0.000507
 -----------------------------------------------------------------------------------
    total drift:                                0.000387      0.000217      0.000387
```

## Frequencies at the wave vectors that the supercell holds, in THz

(0.333, 0.333, 0.333): 1.43 1.43 3.74

(0.111, 0.111, 0.444): 1.51 1.83 4.00

(0.111, −0.222, −0.222): 1.73 1.73 3.52

(0.333, −0.333, 0.000): 2.00 3.40 3.49

(0.444, −0.222, 0.444): 2.21 2.90 3.95

Further known sources of error: the electrons' incomplete convergence; the form of the fit or interpolation.
